# Thermal expansion and heat capacity: SbWS4F, polymorph S27

The nominal charges in SbWS4F are Sb +3, W +6, S -2 and F -1.

Thermal expansion and heat capacity of polymorph S27, from harmonic phonons in the learned potential
| At 300 K | Value | Error bar | The bar covers |
| --- | --- | --- | --- |
| Volume expansion, first order (10⁻⁶/K) | 56.6 | ±23.3 | supercell, mesh and strain; the two theories |
| Volume expansion, quasi-harmonic over volume (10⁻⁶/K) | 75.9 | ±20.8 | the two theories; the fit's range |
| Grüneisen parameter, αBV/Cv | 0.62 | ±0.25 | supercell, mesh and strain; the two theories |
| Cp (J/(K mol of atoms)) | 21.86 | ±0.20 | supercell, mesh and strain; the expansion's bar |
| Vibrational entropy (J/(K mol of atoms)) | 29.28 | ±0.03 | supercell, mesh and strain |
| Static bulk modulus (GPa) | 18.0 | ±0.1 | supercell, mesh and strain |
| Bulk modulus, quasi-harmonic over volume (GPa) | 14.5 | ±1.2 | the fit's range |
| Cp (J/(g K)) | 0.338 | ±0.003 | supercell, mesh and strain; the expansion's bar |
| Debye temperature of the hot limit, from the mean square frequency (K) | 539 | not calculated | nothing |

Linear expansion of S27 at 300 K, to first order (10⁻⁶/K)
| Run | Along a | Along b | Along c | Least principal value | Middle | Greatest |
| --- | --- | --- | --- | --- | --- | --- |
| Main | 11.3 | 11.2 | 30.8 | −8.1 | 10.0 | 54.8 |
| Repeated with other settings | 10.6 | 12.3 | 42.1 | −1.7 | 9.0 | 62.2 |

Against temperature
| T (K) | Volume expansion, first order (10⁻⁶/K) | Volume expansion, quasi-harmonic over volume (10⁻⁶/K) | Cp, first order (J/(g K)) | Bulk modulus, quasi-harmonic over volume (GPa) |
| --- | --- | --- | --- | --- |
| 100 | 48.7 | 56.8 | 0.182 | 17.0 |
| 200 | 55.0 | 68.5 | 0.290 | 15.7 |
| 300 | 56.6 | 75.9 | 0.338 | 14.5 |
| 400 | 57.2 | 83.5 | 0.360 | 13.1 |

Sources of the error bar on the first-order volume expansion of S27, added in quadrature
| Source | Arithmetic | Change (10⁻⁶/K) |
| --- | --- | --- |
| supercell, mesh and strain | 69.50 − 56.59 | 12.91 |
| the two theories | 75.93 − 56.59 | 19.34 |

Limits and warnings
No bar covers anharmonicity beyond the quasi-harmonic level or the functional's error.
With the force constants interpolated between the supercell's own wave vectors, S27 has imaginary modes down to 0.14i THz, which are left out of any sum that meets them. At q = (1/11, −2/11, −1/11) in the conventional cell's reciprocal axes, interpolation gives 0.14i THz, and a supercell that holds that wave vector gives 0.29 THz. So that mode is an artefact of the interpolation.
For F in S27 51% of the rms force isn't harmonic at 300 K, so that element's motion is rough from there.
No separate long-range electric term is added to the phonons, so the splitting of longitudinal from transverse optical modes is missing at Γ and rough near it.
Values above room temperature assume that the phase survives.

Wall time and hardware
The relaxation and the phonons at rest, under strain and at each volume, with their tests, in the learned potential, for S27 (42 atoms in the cell): 193 s on one H100 and 20 CPU cores, both shared with up to five other calculations.
